# A search for the first reaction for F1-1: Cs6SrCaEuHg2PbCl18

Its self-consistent runs, the preliminary ones and those for corrections included. Energies and band edges depend on the cutoff and k-points, and different programs and functionals share no zero
| Program | Functional | Cutoff (eV) | Cell | Å³/atom | k-points | Energy (eV) | Pressure (GPa) | Largest force (eV/Å) |
| --- | --- | --- | --- | --- | --- | --- | --- | --- |
| VASP | r2scan+rvv10 (spin) | 500 | Cl10Eu4 | 25.469 | 6 | −250.91174 |  | 0.0687 |
| VASP | r2scan+rvv10 (spin) | 600 | Cl10Eu4 | 24.952 | 12 | −251.00102 | −0.020 | 0.0089 |
| VASP | r2scan+rvv10 (spin) | 500 | Cl10Eu4 | 24.952 | 17 | −250.91765 |  | 0.0137 |
| VASP | r2scan+rvv10 (spin) | 500 | Cl10Eu4 | 24.952 | 17 | −250.93567 |  | 0.0099 |
| VASP | r2scan+rvv10 (spin) | 500 | Cl10Eu4 | 24.952 | 17 | −250.92375 |  | 0.0104 |
| VASP | r2scan+rvv10 (spin) | 500 | Cl10Eu4 | 24.952 | 17 | −250.91380 |  | 0.0112 |
| VASP | r2scan+rvv10 (spin) | 600 | Cl10Eu4 | 24.952 | 50 | −251.00104 | 0.069 | 0.0091 |
| VASP | r2scan+rvv10 (spin) | 500 | Hg2Cl2 | 28.271 | 12 | −111.72820 |  | 0.0287 |
| VASP | r2scan+rvv10 | 600 | Hg2Cl2 | 26.911 | 8 | −111.76092 | −0.021 | 0.0008 |
| VASP | r2scan+rvv10 | 600 | Hg2Cl2 | 26.911 | 27 | −111.76523 | 0.081 | 0.0091 |
| VASP | r2scan+rvv10 (spin) | 500 | Cs3Ca2Cl7 | 34.014 | 6 | −173.65631 |  | 0.0174 |
| VASP | r2scan+rvv10 | 600 | Cs3Ca2Cl7 | 33.076 | 3 | −173.69367 | 0.016 | 0.0057 |
| VASP | r2scan+rvv10 | 600 | Cs3Ca2Cl7 | 33.076 | 12 | −173.69771 | 0.052 | 0.0048 |
| VASP | r2scan+rvv10 (spin) | 500 | Cs9Hg9Cl27 | 33.381 | 3 | −895.74312 |  | 0.1172 |
| VASP | r2scan+rvv10 | 600 | Cs9Hg9Cl27 | 30.974 | 2 | −896.28238 | 0.041 | 0.0135 |
| VASP | r2scan+rvv10 | 600 | Cs9Hg9Cl27 | 30.974 | 6 | −896.29569 | 0.075 | 0.0198 |
| VASP | r2scan+rvv10 (spin) | 500 | Cs8Pb2Cl12 | 38.273 | 4 | −436.10275 |  | 0.0208 |
| VASP | r2scan+rvv10 | 600 | Cs8Pb2Cl12 | 36.974 | 2 | −436.16967 | 0.024 | 0.0078 |
| VASP | r2scan+rvv10 | 600 | Cs8Pb2Cl12 | 36.974 | 8 | −436.17145 | 0.057 | 0.0096 |
| VASP | r2scan+rvv10 (spin) | 500 | Cs2Pb4Cl10 | 31.418 | 5 | −359.18759 |  | 0.0124 |
| VASP | r2scan+rvv10 | 600 | Cs2Pb4Cl10 | 29.611 | 4 | −359.29524 | 0.028 | 0.0012 |
| VASP | r2scan+rvv10 | 600 | Cs2Pb4Cl10 | 29.611 | 12 | −359.29853 | 0.067 | 0.0021 |
| VASP | r2scan+rvv10 (spin) | 500 | Sr8Cs4Cl20 | 29.747 | 5 | −465.35392 |  | 0.0414 |
| VASP | r2scan+rvv10 | 600 | Sr8Cs4Cl20 | 28.901 | 3 | −465.44732 | 0.005 | 0.0069 |
| VASP | r2scan+rvv10 | 600 | Sr8Cs4Cl20 | 28.901 | 11 | −465.45145 | 0.061 | 0.0065 |
| VASP | r2scan+rvv10 (spin) | 500 | Cs1Ca1Cl3 | 31.678 | 13 | −68.51981 |  | 0.0260 |
| VASP | r2scan+rvv10 | 600 | Cs1Ca1Cl3 | 30.913 | 9 | −68.52860 | 0.010 | 0.0073 |
| VASP | r2scan+rvv10 | 600 | Cs1Ca1Cl3 | 30.913 | 44 | −68.53959 | 0.016 | 0.0076 |
| VASP | r2scan+rvv10 (spin) | 500 | Cs2Hg1Cl4 | 35.079 | 8 | −136.21806 |  | 0.0191 |
| VASP | r2scan+rvv10 | 600 | Cs2Hg1Cl4 | 34.041 | 5 | −136.23452 | 0.016 | 0.0030 |
| VASP | r2scan+rvv10 | 600 | Cs2Hg1Cl4 | 34.041 | 18 | −136.24742 | 0.041 | 0.0038 |
| VASP | r2scan+rvv10 (spin) | 500 | Cs4Cl4O16 | 19.407 | 6 | −238.79827 |  | 0.0616 |
| VASP | r2scan+rvv10 | 600 | Cs4Cl4O16 | 18.415 | 5 | −239.05459 | 0.030 | 0.0211 |
| VASP | r2scan+rvv10 | 600 | Cs4Cl4O16 | 18.415 | 16 | −239.05426 | −0.032 | 0.0215 |
| VASP | r2scan+rvv10 (spin) | 500 | Cs2Pb1Cl6 | 32.512 | 3 | −157.47678 |  | 0.0593 |
| VASP | r2scan+rvv10 | 600 | Cs2Pb1Cl6 | 30.979 | 3 | −157.51893 | −0.008 | 0.0000 |
| VASP | r2scan+rvv10 | 600 | Cs2Pb1Cl6 | 30.979 | 8 | −157.52175 | 0.042 | 0.0055 |
| VASP | r2scan+rvv10 (spin) | 500 | Eu2Cl2O2 | 17.819 | 12 | −118.88373 |  | 0.0497 |
| VASP | r2scan+rvv10 (spin) | 600 | Eu2Cl2O2 | 17.501 | 15 | −118.91014 | 0.080 | 0.0232 |
| VASP | r2scan+rvv10 (spin) | 500 | Eu2Cl2O2 | 17.501 | 24 | −118.85457 |  | 0.0672 |
| VASP | r2scan+rvv10 (spin) | 500 | Eu2Cl2O2 | 17.501 | 24 | −118.89462 |  | 0.0240 |
| VASP | r2scan+rvv10 (spin) | 500 | Eu4Cl4O4 | 17.501 | 18 | −237.72990 |  | 0.0805 |
| VASP | r2scan+rvv10 (spin) | 500 | Eu2Cl2O2 | 17.501 | 24 | −118.89525 |  | 0.0251 |
| VASP | r2scan+rvv10 (spin) | 500 | Eu4Cl4O4 | 17.501 | 15 | −237.78705 |  | 0.0223 |
| VASP | r2scan+rvv10 (spin) | 600 | Eu2Cl2O2 | 17.501 | 50 | −118.90983 | 0.047 | 0.0239 |
| VASP | r2scan+rvv10 (spin) | 500 | Cs1Ca1Cl3 | 31.612 | 9 | −68.52266 |  | 0.0028 |
| VASP | r2scan+rvv10 | 600 | Cs1Ca1Cl3 | 30.878 | 6 | −68.53673 | 0.002 | 0.0006 |
| VASP | r2scan+rvv10 | 600 | Cs1Ca1Cl3 | 30.878 | 24 | −68.53969 | 0.051 | 0.0006 |
| VASP | r2scan+rvv10 (spin) | 500 | Cs3Hg2Cl7 | 32.853 | 6 | −235.77819 |  | 0.1191 |
| VASP | r2scan+rvv10 | 600 | Cs3Hg2Cl7 | 31.894 | 3 | −235.82492 | 0.030 | 0.0064 |
| VASP | r2scan+rvv10 | 600 | Cs3Hg2Cl7 | 31.894 | 12 | −235.83701 | 0.077 | 0.0073 |
| VASP | r2scan+rvv10 (spin) | 500 | Cs2Cl2O8 | 19.782 | 9 | −119.37015 |  | 0.0611 |
| VASP | r2scan+rvv10 | 600 | Cs2Cl2O8 | 19.090 | 6 | −119.44752 | 0.029 | 0.0017 |
| VASP | r2scan+rvv10 | 600 | Cs2Cl2O8 | 19.090 | 18 | −119.44784 | −0.052 | 0.0018 |
| VASP | r2scan+rvv10 (spin) | 500 | Eu4Pb4O14 | 14.279 | 3 | −505.12638 |  | 0.0152 |
| VASP | r2scan+rvv10 (spin) | 600 | Eu4Pb4O14 | 14.135 | 3 | −505.16849 | 0.057 | 0.0050 |
| VASP | r2scan+rvv10 (spin) | 600 | Eu4Pb4O14 | 14.135 | 8 | −505.17581 | −0.035 | 0.0056 |
| VASP | r2scan+rvv10 (spin) | 500 | Eu4Pb4O14 | 14.135 | 6 | −505.11961 |  | 0.0049 |
| VASP | r2scan+rvv10 (spin) | 500 | Eu4Pb4O14 | 14.135 | 4 | −505.14233 |  | 0.0041 |
| VASP | r2scan+rvv10 (spin) | 600 | Eu4Pb4O14 | 14.135 | 8 | −505.17582 | 0.080 | 0.0046 |
